# A comparison of methods: RbMgAuBr4 (part 2 of 2)

The nominal charges in RbMgAuBr4 are Rb +1, Mg +2, Au +1 and Br -1.

VASP's OUTCAR for polymorph S5, relaxed in r2SCAN+rVV10
  FREE ENERGIE OF THE ION-ELECTRON SYSTEM (eV)
  ---------------------------------------------------
  free  energy   TOTEN  =     -1046.48868314 eV
  energy  without entropy=    -1046.48868314  energy(sigma->0) =    -1046.48868314
  in kB      -0.43849    -0.41052    -0.38340    -0.01479    -0.05812    -0.00091
  external pressure =       -0.41 kB  Pullay stress =        0.00 kB
 VOLUME and BASIS-vectors are now :
 -----------------------------------------------------------------------------
  energy-cutoff  :      600.00
  volume of cell :     1676.51
      direct lattice vectors                 reciprocal lattice vectors
     6.836025909 -0.009076290 -0.000422478     0.146277154 -0.004953923 -0.001478896
     0.475316169 14.039753327 -0.016200702     0.000093225  0.071198775 -0.021138284
     0.352088365  5.183610670 17.461188107     0.000003626  0.000065939  0.057250223
  length of vectors
     6.836031947 14.047806285 18.217762648     0.146368488  0.074270460  0.057250262

VASP's OUTCAR for polymorph S167, relaxed in r2SCAN+D3(BJ)
  FREE ENERGIE OF THE ION-ELECTRON SYSTEM (eV)
  ---------------------------------------------------
  free  energy   TOTEN  =      -266.77735189 eV
  energy  without entropy=     -266.77735189  energy(sigma->0) =     -266.77735189
 Edisp (eV)   -1.67949
  in kB      -0.14898    -0.11014    -0.20947     0.00000     0.00000     0.01562
  external pressure =       -0.16 kB  Pullay stress =        0.00 kB
 VOLUME and BASIS-vectors are now :
 -----------------------------------------------------------------------------
  energy-cutoff  :      600.00
  volume of cell :      435.31
      direct lattice vectors                 reciprocal lattice vectors
     6.788621223  0.000000000 -0.014816737     0.147386011  0.000000000  0.036971640
    -0.000000000  7.274243449 -0.000000000     0.000000000  0.137471341  0.000000000
    -2.212492027 -0.000000000  8.820013742     0.000247594  0.000000000  0.113440617
  length of vectors
     6.788637392  7.274243449  9.093281222     0.151952421  0.137471341  0.113440887

VASP's OUTCAR for polymorph S167, relaxed in r2SCAN+D4
  FREE ENERGIE OF THE ION-ELECTRON SYSTEM (eV)
  ---------------------------------------------------
  free  energy   TOTEN  =      -266.20183708 eV
  energy  without entropy=     -266.20183708  energy(sigma->0) =     -266.20183708
  Edisp (eV):   -1.08131
  in kB      -0.17136    -0.23258    -0.34336     0.00000     0.00000     0.02734
  external pressure =       -0.25 kB  Pullay stress =        0.00 kB
 VOLUME and BASIS-vectors are now :
 -----------------------------------------------------------------------------
  energy-cutoff  :      600.00
  volume of cell :      442.52
      direct lattice vectors                 reciprocal lattice vectors
     6.860885770  0.000000000 -0.011992747     0.145818145  0.000000000  0.036824973
    -0.000000000  7.300512786 -0.000000000     0.000000000  0.136976679  0.000000000
    -2.232162448 -0.000000000  8.838832909     0.000197850  0.000000000  0.113187074
  length of vectors
     6.860896251  7.300512786  9.116332398     0.150396177  0.136976679  0.113187247

VASP's OUTCAR for polymorph S167, relaxed in r2SCAN+rVV10
  FREE ENERGIE OF THE ION-ELECTRON SYSTEM (eV)
  ---------------------------------------------------
  free  energy   TOTEN  =      -261.43817175 eV
  energy  without entropy=     -261.43817175  energy(sigma->0) =     -261.43817175
  in kB      -0.20886    -0.07065     0.08354     0.00000     0.00000    -0.05031
  external pressure =       -0.07 kB  Pullay stress =        0.00 kB
 VOLUME and BASIS-vectors are now :
 -----------------------------------------------------------------------------
  energy-cutoff  :      600.00
  volume of cell :      432.92
      direct lattice vectors                 reciprocal lattice vectors
     6.763701992 -0.000000000  0.008137085     0.147803670 -0.000000000  0.036870957
     0.000000000  7.269511003  0.000000000     0.000000000  0.137560835  0.000000000
    -2.195745575  0.000000000  8.802029581    -0.000136638  0.000000000  0.113576076
  length of vectors
     6.763706887  7.269511003  9.071770685     0.152333162  0.137560835  0.113576158

VASP's OUTCAR for polymorph S165, relaxed in r2SCAN+D3(BJ)
  FREE ENERGIE OF THE ION-ELECTRON SYSTEM (eV)
  ---------------------------------------------------
  free  energy   TOTEN  =      -533.56676609 eV
  energy  without entropy=     -533.56676609  energy(sigma->0) =     -533.56676609
 Edisp (eV)   -3.37010
  in kB      -0.30107    -0.87156    -0.25517     0.00000     0.00000    -0.02872
  external pressure =       -0.48 kB  Pullay stress =        0.00 kB
 VOLUME and BASIS-vectors are now :
 -----------------------------------------------------------------------------
  energy-cutoff  :      600.00
  volume of cell :      867.53
      direct lattice vectors                 reciprocal lattice vectors
     6.760986355  0.000000000  0.002494626     0.147901873  0.000000000  0.015013768
     0.000000000  7.293221640  0.000000000     0.000000000  0.137113617  0.000000000
    -1.785880174  0.000000000 17.592853884    -0.000020972  0.000000000  0.056839132
  length of vectors
     6.760986815  7.293221640 17.683265416     0.148661956  0.137113617  0.056839136

VASP's OUTCAR for polymorph S165, relaxed in r2SCAN+D4
  FREE ENERGIE OF THE ION-ELECTRON SYSTEM (eV)
  ---------------------------------------------------
  free  energy   TOTEN  =      -532.40811431 eV
  energy  without entropy=     -532.40811431  energy(sigma->0) =     -532.40811431
  Edisp (eV):   -2.17387
  in kB      -0.44792    -1.40130    -1.02364     0.00000     0.00000     0.14490
  external pressure =       -0.96 kB  Pullay stress =        0.00 kB
 VOLUME and BASIS-vectors are now :
 -----------------------------------------------------------------------------
  energy-cutoff  :      600.00
  volume of cell :      880.35
      direct lattice vectors                 reciprocal lattice vectors
     6.808755223  0.000000000  0.012130896     0.146843427 -0.000000000  0.014759512
     0.000000000  7.326777279  0.000000000    -0.000000000  0.136485656  0.000000000
    -1.773431387 -0.000000000 17.643994443    -0.000100960  0.000000000  0.056666361
  length of vectors
     6.808766029  7.326777279 17.732895951     0.147583317  0.136485656  0.056666451

VASP's OUTCAR for polymorph S165, relaxed in r2SCAN+rVV10
  FREE ENERGIE OF THE ION-ELECTRON SYSTEM (eV)
  ---------------------------------------------------
  free  energy   TOTEN  =      -522.89447515 eV
  energy  without entropy=     -522.89447515  energy(sigma->0) =     -522.89447515
  in kB      -0.27735    -0.83218    -0.00579     0.00000     0.00000    -0.09064
  external pressure =       -0.37 kB  Pullay stress =        0.00 kB
 VOLUME and BASIS-vectors are now :
 -----------------------------------------------------------------------------
  energy-cutoff  :      600.00
  volume of cell :      862.99
      direct lattice vectors                 reciprocal lattice vectors
     6.739151437  0.000000000 -0.022009446     0.148434350 -0.000000000  0.014610195
     0.000000000  7.291315478  0.000000000     0.000000000  0.137149463  0.000000000
    -1.729235660 -0.000000000 17.568415131     0.000185956 -0.000000000  0.056938634
  length of vectors
     6.739187378  7.291315478 17.653313179     0.149151648  0.137149463  0.056938938

VASP's OUTCAR for polymorph S244, relaxed in r2SCAN+D3(BJ)
  FREE ENERGIE OF THE ION-ELECTRON SYSTEM (eV)
  ---------------------------------------------------
  free  energy   TOTEN  =      -533.48073996 eV
  energy  without entropy=     -533.48073996  energy(sigma->0) =     -533.48073996
 Edisp (eV)   -3.31300
  in kB      -0.32864    -0.27911    -0.79193     0.00000     0.00000     0.00451
  external pressure =       -0.47 kB  Pullay stress =        0.00 kB
 VOLUME and BASIS-vectors are now :
 -----------------------------------------------------------------------------
  energy-cutoff  :      600.00
  volume of cell :      882.16
      direct lattice vectors                 reciprocal lattice vectors
    -0.013816408  0.000000000  7.286892638     0.000032018  0.000000000  0.137232767
     8.922046035  0.000000000 -0.002081639     0.112081964  0.000000000  0.000212514
     0.000000000 13.568850161  0.000000000     0.000000000  0.073698212  0.000000000
  length of vectors
     7.286905736  8.922046278 13.568850161     0.137232771  0.112082165  0.073698212

VASP's OUTCAR for polymorph S244, relaxed in r2SCAN+D4
  FREE ENERGIE OF THE ION-ELECTRON SYSTEM (eV)
  ---------------------------------------------------
  free  energy   TOTEN  =      -532.34417044 eV
  energy  without entropy=     -532.34417044  energy(sigma->0) =     -532.34417044
  Edisp (eV):   -2.13447
  in kB      -0.58734    -0.40150    -1.05866     0.00000     0.00000     0.00620
  external pressure =       -0.68 kB  Pullay stress =        0.00 kB
 VOLUME and BASIS-vectors are now :
 -----------------------------------------------------------------------------
  energy-cutoff  :      600.00
  volume of cell :      896.65
      direct lattice vectors                 reciprocal lattice vectors
    -0.012432080  0.000000000  7.310672784     0.000005328  0.000000000  0.136786325
     8.945915894  0.000000000 -0.000348443     0.111782860  0.000000000  0.000190091
     0.000000000 13.710037812  0.000000000     0.000000000  0.072939259  0.000000000
  length of vectors
     7.310683355  8.945915901 13.710037812     0.136786325  0.111783022  0.072939259

VASP's OUTCAR for polymorph S244, relaxed in r2SCAN+rVV10
  FREE ENERGIE OF THE ION-ELECTRON SYSTEM (eV)
  ---------------------------------------------------
  free  energy   TOTEN  =      -522.79634299 eV
  energy  without entropy=     -522.79634299  energy(sigma->0) =     -522.79634299
  in kB       0.20478    -0.17298    -0.71948     0.00000     0.00000    -0.00787
  external pressure =       -0.23 kB  Pullay stress =        0.00 kB
 VOLUME and BASIS-vectors are now :
 -----------------------------------------------------------------------------
  energy-cutoff  :      600.00
  volume of cell :      875.45
      direct lattice vectors                 reciprocal lattice vectors
    -0.015670342  0.000000000  7.284281754    -0.000067280 -0.000000000  0.137281750
     8.911370299 -0.000000000  0.004367325     0.112216069  0.000000000  0.000241405
    -0.000000000 13.486515675  0.000000000     0.000000000  0.074148136  0.000000000
  length of vectors
     7.284298610  8.911371369 13.486515675     0.137281766  0.112216329  0.074148136

VASP's OUTCAR for RbAuBr4, relaxed in r2SCAN+D3(BJ)
  FREE ENERGIE OF THE ION-ELECTRON SYSTEM (eV)
  ---------------------------------------------------
  free  energy   TOTEN  =      -250.14561090 eV
  energy  without entropy=     -250.14561090  energy(sigma->0) =     -250.14561090
 Edisp (eV)   -1.38667
  in kB      -0.38502    -0.36949    -0.34510     0.00000     0.00000     0.00774
  external pressure =       -0.37 kB  Pullay stress =        0.00 kB
 VOLUME and BASIS-vectors are now :
 -----------------------------------------------------------------------------
  energy-cutoff  :      600.00
  volume of cell :      396.64
      direct lattice vectors                 reciprocal lattice vectors
     0.000000000 -6.095149104 -0.000000000     0.000000000 -0.164064895  0.000000000
    -7.460847788  0.000000000 -0.004604120    -0.134050855 -0.000000000  0.028893263
    -1.880242891  0.000000000 -8.723423569     0.000070750  0.000000000 -0.114649142
  length of vectors
     6.095149104  7.460849208  8.923756614     0.164064895  0.137129327  0.114649164

VASP's OUTCAR for RbAuBr4, relaxed in r2SCAN+D4
  FREE ENERGIE OF THE ION-ELECTRON SYSTEM (eV)
  ---------------------------------------------------
  free  energy   TOTEN  =      -249.79071377 eV
  energy  without entropy=     -249.79071377  energy(sigma->0) =     -249.79071377
  Edisp (eV):   -1.01271
  in kB      -0.41638    -0.46045    -0.47037     0.00000     0.00000     0.03836
  external pressure =       -0.45 kB  Pullay stress =        0.00 kB
 VOLUME and BASIS-vectors are now :
 -----------------------------------------------------------------------------
  energy-cutoff  :      600.00
  volume of cell :      403.13
      direct lattice vectors                 reciprocal lattice vectors
     0.000000000 -6.136123383 -0.000000000     0.000000000 -0.162969344  0.000000000
    -7.488286539  0.000000000 -0.006288632    -0.133566046 -0.000000000  0.028754397
    -1.889099045  0.000000000 -8.774987994     0.000095721  0.000000000 -0.113980877
  length of vectors
     6.136123383  7.488289180  8.976029718     0.162969344  0.136626147  0.113980917

VASP's OUTCAR for RbAuBr4, relaxed in r2SCAN+rVV10
  FREE ENERGIE OF THE ION-ELECTRON SYSTEM (eV)
  ---------------------------------------------------
  free  energy   TOTEN  =      -245.39125173 eV
  energy  without entropy=     -245.39125173  energy(sigma->0) =     -245.39125173
  in kB      -0.32691    -0.35178    -0.27006     0.00000     0.00000     0.05225
  external pressure =       -0.32 kB  Pullay stress =        0.00 kB
 VOLUME and BASIS-vectors are now :
 -----------------------------------------------------------------------------
  energy-cutoff  :      600.00
  volume of cell :      392.45
      direct lattice vectors                 reciprocal lattice vectors
     0.000000000 -6.075547244 -0.000000000     0.000000000 -0.164594227  0.000000000
    -7.449199543  0.000000000 -0.015951838    -0.134304053 -0.000000000  0.028692225
    -1.853386871  0.000000000 -8.675429301     0.000246950  0.000000000 -0.115320828
  length of vectors
     6.075547244  7.449216623  8.871195886     0.164594227  0.137334710  0.115321093

VASP's OUTCAR for Au, relaxed in r2SCAN+D3(BJ)
  FREE ENERGIE OF THE ION-ELECTRON SYSTEM (eV)
  ---------------------------------------------------
  free  energy   TOTEN  =       -50.19988964 eV
  energy  without entropy=      -50.19871624  energy(sigma->0) =      -50.19930294
 Edisp (eV)   -0.31225
  in kB      -0.00327    -0.00327    -0.00327     0.00000    -0.00000     0.00000
  external pressure =       -0.00 kB  Pullay stress =        0.00 kB
 VOLUME and BASIS-vectors are now :
 -----------------------------------------------------------------------------
  energy-cutoff  :      600.00
  volume of cell :       17.21
      direct lattice vectors                 reciprocal lattice vectors
     0.000000000  2.049155193  2.049155193    -0.244002993  0.244002993  0.244002993
     2.049155193  0.000000000  2.049155193     0.244002993 -0.244002993  0.244002993
     2.049155193  2.049155193  0.000000000     0.244002993  0.244002993 -0.244002993
  length of vectors
     2.897943065  2.897943065  2.897943065     0.422625581  0.422625581  0.422625581

VASP's OUTCAR for Au, relaxed in r2SCAN+D4
  FREE ENERGIE OF THE ION-ELECTRON SYSTEM (eV)
  ---------------------------------------------------
  free  energy   TOTEN  =       -50.11565613 eV
  energy  without entropy=      -50.11439968  energy(sigma->0) =      -50.11502791
  Edisp (eV):   -0.22613
  in kB       0.03911     0.03911     0.03911     0.00000     0.00000    -0.00000
  external pressure =        0.04 kB  Pullay stress =        0.00 kB
 VOLUME and BASIS-vectors are now :
 -----------------------------------------------------------------------------
  energy-cutoff  :      600.00
  volume of cell :       17.33
      direct lattice vectors                 reciprocal lattice vectors
    -0.000000000  2.053961298  2.053961298    -0.243432045  0.243432045  0.243432045
     2.053961298  0.000000000  2.053961298     0.243432045 -0.243432045  0.243432045
     2.053961298  2.053961298  0.000000000     0.243432045  0.243432045 -0.243432045
  length of vectors
     2.904739924  2.904739924  2.904739924     0.421636671  0.421636671  0.421636671

VASP's OUTCAR for Au, relaxed in r2SCAN+rVV10
  FREE ENERGIE OF THE ION-ELECTRON SYSTEM (eV)
  ---------------------------------------------------
  free  energy   TOTEN  =       -49.42732926 eV
  energy  without entropy=      -49.42616335  energy(sigma->0) =      -49.42674630
  in kB      -0.28777    -0.28777    -0.28777     0.00000    -0.00000    -0.00000
  external pressure =       -0.29 kB  Pullay stress =        0.00 kB
 VOLUME and BASIS-vectors are now :
 -----------------------------------------------------------------------------
  energy-cutoff  :      600.00
  volume of cell :       17.27
      direct lattice vectors                 reciprocal lattice vectors
    -0.000000000  2.051378693  2.051378693    -0.243738517  0.243738517  0.243738517
     2.051378693 -0.000000000  2.051378693     0.243738517 -0.243738517  0.243738517
     2.051378693  2.051378693  0.000000000     0.243738517  0.243738517 -0.243738517
  length of vectors
     2.901087569  2.901087569  2.901087569     0.422167495  0.422167495  0.422167495

VASP's OUTCAR for RbMgBr3, relaxed in r2SCAN+D3(BJ)
  FREE ENERGIE OF THE ION-ELECTRON SYSTEM (eV)
  ---------------------------------------------------
  free  energy   TOTEN  =      -139.83776998 eV
  energy  without entropy=     -139.83776998  energy(sigma->0) =     -139.83776998
 Edisp (eV)   -1.12988
  in kB      -0.20568    -0.22571    -0.20470     0.00000     0.00000     0.02431
  external pressure =       -0.21 kB  Pullay stress =        0.00 kB
 VOLUME and BASIS-vectors are now :
 -----------------------------------------------------------------------------
  energy-cutoff  :      600.00
  volume of cell :      305.68
      direct lattice vectors                 reciprocal lattice vectors
    -0.758952517  0.000000000  6.432457471    -0.000088637  0.000000000  0.155451122
     6.408782522 -3.707301027  0.003654247     0.078012690 -0.134869005  0.009204558
     6.408782522  3.707301027  0.003654247     0.078012690  0.134869005  0.009204558
  length of vectors
     6.477076350  7.403822504  7.403822504     0.155451147  0.156078032  0.156078032

VASP's OUTCAR for RbMgBr3, relaxed in r2SCAN+D4
  FREE ENERGIE OF THE ION-ELECTRON SYSTEM (eV)
  ---------------------------------------------------
  free  energy   TOTEN  =      -139.37771311 eV
  energy  without entropy=     -139.37771311  energy(sigma->0) =     -139.37771311
  Edisp (eV):   -0.65694
  in kB      -0.18997    -0.20961    -0.19031     0.00000     0.00000     0.00966
  external pressure =       -0.20 kB  Pullay stress =        0.00 kB
 VOLUME and BASIS-vectors are now :
 -----------------------------------------------------------------------------
  energy-cutoff  :      600.00
  volume of cell :      310.16
      direct lattice vectors                 reciprocal lattice vectors
    -0.770606121  0.000000000  6.458686705     0.000089761  0.000000000  0.154840948
     6.444315062 -3.726179756 -0.003735773     0.077593131 -0.134185690  0.009257879
     6.444315062  3.726179756 -0.003735773     0.077593131  0.134185690  0.009257879
  length of vectors
     6.504495964  7.444032922  7.444032922     0.154840974  0.155281041  0.155281041

VASP's OUTCAR for RbMgBr3, relaxed in r2SCAN+rVV10
  FREE ENERGIE OF THE ION-ELECTRON SYSTEM (eV)
  ---------------------------------------------------
  free  energy   TOTEN  =      -136.71565168 eV
  energy  without entropy=     -136.71565168  energy(sigma->0) =     -136.71565168
  in kB      -0.15600    -0.21360    -0.22801    -0.11085    -0.01106    -0.04523
  external pressure =       -0.20 kB  Pullay stress =        0.00 kB
 VOLUME and BASIS-vectors are now :
 -----------------------------------------------------------------------------
  energy-cutoff  :      600.00
  volume of cell :      305.16
      direct lattice vectors                 reciprocal lattice vectors
     6.478086375 -0.029967903 -0.013513005     0.154270241 -0.016594539 -0.009380103
     0.791340767  7.354213976  0.004321923     0.000468517  0.135971264 -0.076939089
     0.778819205  3.620691075  6.403439844     0.000325236 -0.000126791  0.156198199
  length of vectors
     6.478169784  7.396668311  7.397297145     0.155443469  0.156230687  0.156198589

VASP's OUTCAR for MgBr2, relaxed in r2SCAN+D3(BJ)
  FREE ENERGIE OF THE ION-ELECTRON SYSTEM (eV)
  ---------------------------------------------------
  free  energy   TOTEN  =       -36.18569260 eV
  energy  without entropy=      -36.18569260  energy(sigma->0) =      -36.18569260
 Edisp (eV)   -0.36652
  in kB      -0.42423    -0.42423    -0.32590    -0.00000     0.00000    -0.00000
  external pressure =       -0.39 kB  Pullay stress =        0.00 kB
 VOLUME and BASIS-vectors are now :
 -----------------------------------------------------------------------------
  energy-cutoff  :      600.00
  volume of cell :       79.38
      direct lattice vectors                 reciprocal lattice vectors
    -3.819804718  0.000000000 -0.000000000    -0.261793488 -0.151146541  0.106118281
     1.909902359 -3.308047923  0.000000000    -0.000000000 -0.302293081  0.053059140
     1.909902359  1.102682641  6.282298028    -0.000000000  0.000000000  0.159177421
  length of vectors
     3.819804718  3.819804718  6.658145728     0.320378209  0.306914287  0.159177421

VASP's OUTCAR for MgBr2, relaxed in r2SCAN+D4
  FREE ENERGIE OF THE ION-ELECTRON SYSTEM (eV)
  ---------------------------------------------------
  free  energy   TOTEN  =       -36.07514522 eV
  energy  without entropy=      -36.07514522  energy(sigma->0) =      -36.07514522
  Edisp (eV):   -0.25098
  in kB      -0.48196    -0.48196    -0.36156     0.00000     0.00000     0.00000
  external pressure =       -0.44 kB  Pullay stress =        0.00 kB
 VOLUME and BASIS-vectors are now :
 -----------------------------------------------------------------------------
  energy-cutoff  :      600.00
  volume of cell :       80.67
      direct lattice vectors                 reciprocal lattice vectors
    -3.829342299  0.000000000 -0.000000000    -0.261141450 -0.150770086  0.104947886
     1.914671149 -3.316307710  0.000000000    -0.000000000 -0.301540173  0.052473943
     1.914671149  1.105435903  6.352359156    -0.000000000  0.000000000  0.157421830
  length of vectors
     3.829342299  3.829342299  6.726099984     0.319281278  0.306071871  0.157421830

VASP's OUTCAR for MgBr2, relaxed in r2SCAN+rVV10
  FREE ENERGIE OF THE ION-ELECTRON SYSTEM (eV)
  ---------------------------------------------------
  free  energy   TOTEN  =       -35.30278097 eV
  energy  without entropy=      -35.30278097  energy(sigma->0) =      -35.30278097
  in kB      -0.22307    -0.22307    -0.52856     0.00000     0.00000     0.00000
  external pressure =       -0.32 kB  Pullay stress =        0.00 kB
 VOLUME and BASIS-vectors are now :
 -----------------------------------------------------------------------------
  energy-cutoff  :      600.00
  volume of cell :       79.64
      direct lattice vectors                 reciprocal lattice vectors
    -1.911612437  3.311009864  0.000000000    -0.261559294  0.151011329  0.052984979
     1.911612437  3.311009864  0.000000000     0.261559294  0.151011329 -0.105969959
    -1.911612437 -1.103669955 -6.291091122    -0.000000000  0.000000000 -0.158954938
  length of vectors
     3.823224873  3.823224873  6.667096593     0.306635115  0.320073926  0.158954938

VASP's OUTCAR for Br2 gas, relaxed in r2SCAN+D3(BJ)
  FREE ENERGIE OF THE ION-ELECTRON SYSTEM (eV)
  ---------------------------------------------------
  free  energy   TOTEN  =       -26.17128034 eV
  energy  without entropy=      -26.17128034  energy(sigma->0) =      -26.17128034
 Edisp (eV)   -0.00913
  in kB       0.00141     0.00018    -0.00228     0.00012    -0.00093     0.00048
  external pressure =       -0.00 kB  Pullay stress =        0.00 kB
 VOLUME and BASIS-vectors are now :
 -----------------------------------------------------------------------------
  energy-cutoff  :      600.00
  volume of cell :     1939.17
      direct lattice vectors                 reciprocal lattice vectors
    12.129760000  0.000000000  0.000000000     0.082441862 -0.000000000 -0.000000000
     0.000000000 12.331460000 -0.000000000     0.000000000  0.081093399  0.000000000
     0.000000000 -0.000000000 12.964280000     0.000000000  0.000000000  0.077135020
  length of vectors
    12.129760000 12.331460000 12.964280000     0.082441862  0.081093399  0.077135020

VASP's OUTCAR for Br2 gas, relaxed in r2SCAN+D4
  FREE ENERGIE OF THE ION-ELECTRON SYSTEM (eV)
  ---------------------------------------------------
  free  energy   TOTEN  =       -26.17000990 eV
  energy  without entropy=      -26.17000990  energy(sigma->0) =      -26.17000990
  Edisp (eV):   -0.00786
  in kB       0.00147     0.00021    -0.00237     0.00011    -0.00091     0.00046
  external pressure =       -0.00 kB  Pullay stress =        0.00 kB
 VOLUME and BASIS-vectors are now :
 -----------------------------------------------------------------------------
  energy-cutoff  :      600.00
  volume of cell :     1939.17
      direct lattice vectors                 reciprocal lattice vectors
    12.129760000  0.000000000  0.000000000     0.082441862 -0.000000000 -0.000000000
     0.000000000 12.331460000 -0.000000000    -0.000000000  0.081093399  0.000000000
     0.000000000 -0.000000000 12.964280000    -0.000000000  0.000000000  0.077135020
  length of vectors
    12.129760000 12.331460000 12.964280000     0.082441862  0.081093399  0.077135020

VASP's OUTCAR for Br2 gas, relaxed in r2SCAN+rVV10
  FREE ENERGIE OF THE ION-ELECTRON SYSTEM (eV)
  ---------------------------------------------------
  free  energy   TOTEN  =       -25.52657119 eV
  energy  without entropy=      -25.52657119  energy(sigma->0) =      -25.52657119
  in kB       0.00207     0.00216     0.00386    -0.00071     0.00210    -0.00109
  external pressure =        0.00 kB  Pullay stress =        0.00 kB
 VOLUME and BASIS-vectors are now :
 -----------------------------------------------------------------------------
  energy-cutoff  :      600.00
  volume of cell :     1939.17
      direct lattice vectors                 reciprocal lattice vectors
    12.129760000  0.000000000  0.000000000     0.082441862 -0.000000000 -0.000000000
     0.000000000 12.331460000 -0.000000000    -0.000000000  0.081093399  0.000000000
     0.000000000 -0.000000000 12.964280000    -0.000000000  0.000000000  0.077135020
  length of vectors
    12.129760000 12.331460000 12.964280000     0.082441862  0.081093399  0.077135020
